# The search for the structures of Sr2SnB12O21 (part 2 of 2)

The nominal charges in Sr2SnB12O21 are Sr +2, Sn +2, B +3 and O -2. A search relaxed 33801 starts, in cells of up to 36 atoms, and found 4243 distinct states, numbered from the lowest. These energies come from a learned interatomic potential, not from DFT, and are for static structures at zero pressure. They are in meV per atom above the lowest state. A structure is given by its space group, its conventional cell in Å and degrees, and one atom of each site, with its Wyckoff position and fractional coordinates. Wave vectors and meshes refer to the primitive cell that was calculated, which isn't always the one printed. An atom's neighbours are those within 1.2 times the distance of its nearest, with each distance scaled by the two atoms' covalent radii, and any within the sum of those radii.

## The low-lying structures

S24, with 36 atoms in the cell that was calculated:
P1; a 6.523, b 6.589, c 9.286, α 86.3, β 87.7, γ 60.8
Sr 0.375 0.578 0.210
Sr 0.339 0.077 0.481
Sn 0.897 0.547 0.819
B 0.974 0.094 0.189
B 0.306 0.958 0.867
B 0.908 0.028 0.807
B 0.716 0.914 0.179
B 0.737 0.193 0.501
B 0.994 0.779 0.566
B 0.446 0.585 0.532
B 0.465 0.161 0.844
B 0.922 0.481 0.203
B 0.853 0.503 0.472
B 0.300 0.161 0.119
B 0.372 0.577 0.803
O 0.602 0.653 0.449
O 0.495 0.580 0.683
O 0.000 0.476 0.347
O 0.437 0.008 0.750
O 0.295 0.412 0.824
O 0.128 0.404 0.108
O 0.353 0.722 0.910
O 0.211 0.018 0.195
O 0.512 0.122 0.195
O 0.054 0.108 0.848
O 0.960 0.571 0.587
O 0.898 0.262 0.524
O 0.817 0.322 0.193
O 0.723 0.710 0.159
O 0.385 0.065 0.975
O 0.206 0.750 0.493
O 0.503 0.353 0.483
O 0.689 0.142 0.861
O 0.928 0.913 0.182
O 0.789 0.968 0.498
O 0.994 0.833 0.726
Sr has 9 or 10 O at 2.50–2.92 Å; Sn has 4 O at 2.19–2.55 Å; B has 3 or 4 O at 1.34–1.55 Å.
Volume 9.66 Å³/atom. Energy +30.8 meV/atom.

S25, with 36 atoms in the cell that was calculated:
P1; a 6.542, b 6.562, c 9.413, α 90.9, β 90.2, γ 119.1
Sr 0.598 0.043 0.207
Sr 0.519 0.622 0.862
Sn 0.973 0.507 0.532
B 0.996 0.518 0.908
B 0.941 0.688 0.179
B 0.100 0.474 0.179
B 0.925 0.126 0.903
B 0.109 0.995 0.519
B 0.634 0.754 0.492
B 0.518 0.056 0.563
B 0.190 0.146 0.183
B 0.617 0.185 0.827
B 0.433 0.393 0.497
B 0.187 0.949 0.868
B 0.508 0.543 0.221
O 0.580 0.285 0.500
O 0.259 0.921 0.565
O 0.498 0.585 0.601
O 0.983 0.547 0.291
O 0.425 0.300 0.184
O 0.386 0.156 0.862
O 0.732 0.699 0.165
O 0.624 0.073 0.698
O 0.973 0.944 0.885
O 0.347 0.616 0.163
O 0.516 0.563 0.377
O 0.185 0.221 0.486
O 0.185 0.742 0.864
O 0.777 0.439 0.836
O 0.143 0.920 0.178
O 0.607 0.948 0.461
O 0.697 0.066 0.937
O 0.030 0.225 0.184
O 0.086 0.352 0.886
O 0.884 0.811 0.505
O 0.969 0.528 0.067
Sr has 7 O at 2.45–2.82 Å; Sn has 4 O at 2.27–2.45 Å; B has 3 or 4 O at 1.35–1.55 Å.
Volume 9.81 Å³/atom. Energy +31.1 meV/atom.

S26, with 36 atoms in the cell that was calculated:
P1; a 6.543, b 6.557, c 9.443, α 92.4, β 90.0, γ 119.5
Sr 0.646 0.613 0.190
Sr 0.589 0.173 0.829
Sn 0.031 0.626 0.538
B 0.157 0.014 0.175
B 0.003 0.676 0.873
B 0.067 0.076 0.834
B 0.984 0.277 0.170
B 0.158 0.269 0.485
B 0.686 0.028 0.466
B 0.571 0.597 0.526
B 0.229 0.527 0.843
B 0.548 0.083 0.188
B 0.478 0.185 0.454
B 0.224 0.688 0.118
B 0.674 0.725 0.795
O 0.618 0.435 0.436
O 0.684 0.614 0.661
O 0.549 0.063 0.343
O 0.031 0.525 0.756
O 0.454 0.713 0.822
O 0.471 0.860 0.116
O 0.767 0.622 0.903
O 0.084 0.781 0.182
O 0.193 0.479 0.188
O 0.155 0.926 0.852
O 0.552 0.088 0.569
O 0.228 0.111 0.451
O 0.385 0.173 0.157
O 0.776 0.271 0.143
O 0.122 0.596 0.973
O 0.676 0.812 0.450
O 0.313 0.493 0.535
O 0.228 0.308 0.852
O 0.975 0.063 0.176
O 0.932 0.231 0.472
O 0.838 0.988 0.801
Sr has 7 or 9 O at 2.47–2.91 Å; Sn has 5 O at 2.19–2.52 Å; B has 3 or 4 O at 1.34–1.57 Å.
Volume 9.78 Å³/atom. Energy +31.2 meV/atom.

S27, with 36 atoms in the cell that was calculated:
P1; a 6.537, b 6.571, c 9.703, α 91.2, β 94.4, γ 119.8
Sr 0.475 0.052 0.503
Sr 0.908 0.468 0.168
Sn 0.459 0.554 0.789
B 0.239 0.135 0.183
B 0.249 0.904 0.849
B 0.952 0.051 0.839
B 0.796 0.871 0.168
B 0.986 0.164 0.449
B 0.816 0.730 0.491
B 0.026 0.515 0.550
B 0.615 0.128 0.865
B 0.395 0.580 0.205
B 0.370 0.503 0.462
B 0.475 0.960 0.115
B 0.983 0.441 0.801
O 0.282 0.581 0.577
O 0.887 0.421 0.662
O 0.357 0.624 0.345
O 0.418 0.063 0.756
O 0.802 0.365 0.897
O 0.641 0.643 0.189
O 0.204 0.665 0.837
O 0.441 0.120 0.213
O 0.728 0.032 0.146
O 0.090 0.279 0.812
O 0.604 0.534 0.502
O 0.218 0.236 0.446
O 0.231 0.332 0.159
O 0.325 0.717 0.119
O 0.443 0.036 0.975
O 0.022 0.726 0.499
O 0.909 0.323 0.433
O 0.714 0.970 0.845
O 0.028 0.921 0.176
O 0.815 0.939 0.471
O 0.031 0.898 0.858
Sr has 9 or 10 O at 2.47–2.96 Å; Sn has 4 O at 2.20–2.41 Å; B has 3 or 4 O at 1.34–1.57 Å.
Volume 10.00 Å³/atom. Energy +31.3 meV/atom.

S28, with 36 atoms in the cell that was calculated:
P1; a 6.566, b 6.587, c 9.373, α 90.8, β 93.5, γ 119.7
Sr 0.940 0.424 0.219
Sr 0.594 0.548 0.868
Sn 0.458 0.952 0.512
B 0.010 0.067 0.851
B 0.283 0.061 0.179
B 0.836 0.904 0.171
B 0.708 0.160 0.890
B 0.896 0.803 0.568
B 0.144 0.232 0.524
B 0.577 0.454 0.481
B 0.423 0.829 0.168
B 0.065 0.460 0.825
B 0.953 0.471 0.555
B 0.273 0.890 0.902
B 0.516 0.515 0.213
O 0.734 0.356 0.461
O 0.546 0.567 0.363
O 0.913 0.412 0.698
O 0.329 0.911 0.288
O 0.355 0.590 0.150
O 0.270 0.685 0.849
O 0.474 0.288 0.166
O 0.161 0.294 0.832
O 0.483 0.109 0.867
O 0.757 0.672 0.149
O 0.125 0.422 0.492
O 0.052 0.733 0.537
O 0.057 0.890 0.855
O 0.883 0.383 0.938
O 0.282 0.893 0.063
O 0.355 0.241 0.521
O 0.675 0.635 0.602
O 0.679 0.986 0.174
O 0.773 0.992 0.866
O 0.946 0.030 0.557
O 0.068 0.070 0.189
Sr has 8 or 9 O at 2.48–2.97 Å; Sn has 4 O at 2.18–2.44 Å; B has 3 or 4 O at 1.35–1.56 Å.
Volume 9.75 Å³/atom. Energy +31.5 meV/atom.

S29, with 36 atoms in the cell that was calculated:
P1; a 6.567, b 6.575, c 9.610, α 92.1, β 92.9, γ 119.9
Sr 0.492 0.034 0.504
Sr 0.905 0.489 0.166
Sn 0.338 0.521 0.836
B 0.214 0.142 0.163
B 0.241 0.945 0.841
B 0.837 0.864 0.824
B 0.777 0.969 0.187
B 0.085 0.139 0.469
B 0.821 0.702 0.469
B 0.979 0.438 0.530
B 0.607 0.112 0.860
B 0.437 0.582 0.187
B 0.374 0.543 0.449
B 0.399 0.914 0.097
B 0.884 0.509 0.785
O 0.750 0.634 0.781
O 0.867 0.381 0.658
O 0.326 0.594 0.309
O 0.427 0.076 0.750
O 0.803 0.339 0.896
O 0.703 0.739 0.197
O 0.132 0.692 0.824
O 0.211 0.932 0.163
O 0.622 0.051 0.183
O 0.232 0.593 0.544
O 0.837 0.507 0.433
O 0.317 0.297 0.459
O 0.411 0.352 0.150
O 0.340 0.667 0.074
O 0.423 0.027 0.967
O 0.037 0.912 0.480
O 0.919 0.202 0.463
O 0.659 0.914 0.842
O 0.006 0.143 0.177
O 0.623 0.708 0.494
O 0.069 0.019 0.854
Sr has 8 or 9 O at 2.44–2.93 Å; Sn has 4 O at 2.15–2.52 Å; B has 3 or 4 O at 1.35–1.53 Å.
Volume 9.95 Å³/atom. Energy +31.9 meV/atom.

S30, with 36 atoms in the cell that was calculated:
P1; a 6.523, b 6.570, c 9.573, α 88.8, β 87.4, γ 60.3
Sr 0.607 0.522 0.193
Sr 0.056 0.616 0.832
Sn 0.467 0.091 0.505
B 0.935 0.138 0.831
B 0.693 0.005 0.173
B 0.106 0.925 0.163
B 0.378 0.965 0.835
B 0.984 0.118 0.486
B 0.143 0.669 0.471
B 0.919 0.531 0.474
B 0.317 0.169 0.167
B 0.597 0.529 0.805
B 0.575 0.469 0.538
B 0.543 0.213 0.920
B 0.025 0.610 0.205
O 0.679 0.595 0.463
O 0.999 0.640 0.360
O 0.489 0.534 0.678
O 0.495 0.100 0.283
O 0.099 0.376 0.164
O 0.490 0.454 0.919
O 0.797 0.761 0.146
O 0.787 0.055 0.872
O 0.370 0.178 0.846
O 0.870 0.081 0.187
O 0.385 0.478 0.455
O 0.755 0.206 0.528
O 0.861 0.365 0.802
O 0.580 0.757 0.840
O 0.518 0.153 0.068
O 0.002 0.628 0.581
O 0.070 0.271 0.465
O 0.286 0.971 0.141
O 0.168 0.963 0.820
O 0.142 0.888 0.464
O 0.186 0.690 0.158
Sr has 7 or 8 O at 2.43–2.92 Å (uncounted ones from 2.94); Sn has 4 O at 2.13–2.37 Å; B has 3 or 4 O at 1.35–1.54 Å.
Volume 9.89 Å³/atom. Energy +31.9 meV/atom.

S31, with 36 atoms in the cell that was calculated:
P1; a 6.492, b 6.602, c 9.460, α 86.1, β 87.6, γ 60.7
Sr 0.145 0.372 0.198
Sr 0.528 0.969 0.825
Sn 0.594 0.476 0.491
B 0.934 0.077 0.852
B 0.723 0.278 0.156
B 0.052 0.875 0.179
B 0.192 0.639 0.875
B 0.168 0.998 0.545
B 0.910 0.822 0.511
B 0.482 0.057 0.462
B 0.523 0.651 0.140
B 0.043 0.390 0.816
B 0.110 0.390 0.547
B 0.636 0.467 0.879
B 0.632 0.943 0.207
O 0.895 0.800 0.221
O 0.499 0.946 0.334
O 0.177 0.382 0.689
O 0.668 0.469 0.259
O 0.556 0.843 0.101
O 0.792 0.541 0.810
O 0.575 0.179 0.160
O 0.699 0.233 0.842
O 0.395 0.641 0.844
O 0.313 0.311 0.450
O 0.914 0.617 0.500
O 0.005 0.229 0.527
O 0.098 0.144 0.858
O 0.166 0.451 0.925
O 0.654 0.460 0.037
O 0.707 0.031 0.509
O 0.396 0.941 0.572
O 0.277 0.701 0.158
O 0.981 0.849 0.856
O 0.121 0.820 0.530
O 0.975 0.109 0.158
Sr has 8 O at 2.46–2.88 Å; Sn has 5 O at 2.23–2.66 Å; B has 3 or 4 O at 1.34–1.55 Å.
Volume 9.80 Å³/atom. Energy +32.1 meV/atom.

S32, with 36 atoms in the cell that was calculated:
P1; a 6.550, b 6.563, c 9.489, α 88.5, β 89.5, γ 60.1
Sr 0.911 0.408 0.828
Sr 0.487 0.424 0.192
Sn 0.467 0.961 0.486
B 0.030 0.882 0.808
B 0.195 0.082 0.145
B 0.911 0.911 0.158
B 0.589 0.055 0.822
B 0.987 0.928 0.479
B 0.835 0.378 0.459
B 0.056 0.519 0.468
B 0.566 0.854 0.151
B 0.369 0.494 0.800
B 0.399 0.568 0.533
B 0.404 0.818 0.901
B 0.972 0.508 0.197
O 0.298 0.449 0.461
O 0.984 0.426 0.346
O 0.483 0.499 0.672
O 0.379 0.956 0.264
O 0.732 0.611 0.148
O 0.466 0.572 0.915
O 0.142 0.316 0.115
O 0.179 0.966 0.833
O 0.595 0.843 0.835
O 0.056 0.681 0.188
O 0.591 0.567 0.446
O 0.213 0.837 0.526
O 0.106 0.652 0.795
O 0.390 0.263 0.833
O 0.378 0.914 0.045
O 0.972 0.402 0.570
O 0.901 0.777 0.467
O 0.675 0.000 0.137
O 0.798 0.057 0.800
O 0.839 0.158 0.444
O 0.980 0.075 0.149
Sr has 8 O at 2.46–2.96 Å (uncounted ones from 3.02); Sn has 4 O at 2.20–2.49 Å; B has 3 or 4 O at 1.34–1.57 Å.
Volume 9.82 Å³/atom. Energy +32.2 meV/atom.

S33, with 36 atoms in the cell that was calculated:
P1; a 6.497, b 6.589, c 9.489, α 85.9, β 86.9, γ 60.7
Sr 0.595 0.512 0.505
Sr 0.546 0.988 0.832
Sn 0.188 0.393 0.199
B 0.955 0.096 0.843
B 0.730 0.294 0.149
B 0.053 0.892 0.168
B 0.212 0.658 0.868
B 0.187 0.014 0.548
B 0.930 0.835 0.510
B 0.504 0.067 0.461
B 0.532 0.657 0.134
B 0.065 0.409 0.813
B 0.129 0.402 0.547
B 0.653 0.484 0.870
B 0.640 0.949 0.205
O 0.334 0.322 0.448
O 0.519 0.951 0.336
O 0.201 0.402 0.686
O 0.662 0.481 0.248
O 0.560 0.854 0.100
O 0.813 0.561 0.805
O 0.579 0.190 0.154
O 0.720 0.252 0.825
O 0.416 0.658 0.828
O 0.978 0.122 0.143
O 0.934 0.630 0.501
O 0.025 0.241 0.538
O 0.117 0.165 0.853
O 0.188 0.470 0.920
O 0.655 0.473 0.025
O 0.728 0.044 0.507
O 0.418 0.950 0.573
O 0.278 0.710 0.147
O 0.002 0.868 0.851
O 0.143 0.833 0.529
O 0.900 0.814 0.216
Sr has 7 or 8 O at 2.44–2.86 Å; Sn has 5 O at 2.25–2.66 Å; B has 3 or 4 O at 1.34–1.53 Å.
Volume 9.81 Å³/atom. Energy +32.4 meV/atom.

S34, with 36 atoms in the cell that was calculated:
P1; a 6.444, b 6.578, c 9.663, α 84.4, β 88.7, γ 61.0
Sr 0.336 0.614 0.168
Sr 0.887 0.503 0.836
Sn 0.293 0.054 0.478
B 0.933 0.114 0.216
B 0.357 0.939 0.892
B 0.007 0.991 0.787
B 0.677 0.935 0.169
B 0.715 0.187 0.513
B 0.977 0.749 0.528
B 0.434 0.579 0.541
B 0.565 0.166 0.834
B 0.879 0.501 0.201
B 0.832 0.502 0.460
B 0.244 0.170 0.122
B 0.345 0.605 0.800
O 0.576 0.644 0.444
O 0.473 0.614 0.679
O 0.963 0.498 0.337
O 0.569 0.957 0.857
O 0.366 0.374 0.841
O 0.074 0.422 0.104
O 0.426 0.687 0.912
O 0.167 0.051 0.246
O 0.474 0.144 0.160
O 0.174 0.063 0.775
O 0.950 0.558 0.570
O 0.887 0.251 0.504
O 0.770 0.342 0.199
O 0.682 0.732 0.152
O 0.234 0.048 0.012
O 0.183 0.750 0.494
O 0.483 0.343 0.522
O 0.779 0.165 0.806
O 0.891 0.932 0.196
O 0.767 0.959 0.512
O 0.075 0.762 0.785
Sr has 8 or 9 O at 2.49–2.87 Å; Sn has 4 O at 2.31–2.47 Å; B has 3 or 4 O at 1.34–1.57 Å.
Volume 9.90 Å³/atom. Energy +32.4 meV/atom.

S35, with 36 atoms in the cell that was calculated:
P1; a 6.570, b 6.571, c 9.430, α 90.9, β 91.7, γ 119.6
Sr 0.563 0.085 0.786
Sr 0.436 0.393 0.134
Sn 0.027 0.573 0.487
B 0.826 0.891 0.146
B 0.916 0.733 0.813
B 0.078 0.179 0.825
B 0.914 0.286 0.106
B 0.172 0.133 0.429
B 0.741 0.883 0.476
B 0.516 0.448 0.521
B 0.149 0.592 0.827
B 0.529 0.011 0.179
B 0.512 0.084 0.446
B 0.090 0.724 0.088
B 0.461 0.502 0.784
O 0.610 0.288 0.545
O 0.398 0.474 0.636
O 0.596 0.151 0.308
O 0.071 0.694 0.706
O 0.389 0.661 0.848
O 0.075 0.720 0.929
O 0.690 0.543 0.824
O 0.602 0.831 0.177
O 0.090 0.508 0.124
O 0.309 0.258 0.852
O 0.554 0.905 0.509
O 0.245 0.975 0.452
O 0.292 0.931 0.138
O 0.682 0.199 0.070
O 0.876 0.715 0.139
O 0.731 0.670 0.482
O 0.339 0.357 0.399
O 0.996 0.336 0.821
O 0.990 0.122 0.124
O 0.944 0.078 0.440
O 0.911 0.950 0.801
Sr has 8 or 9 O at 2.50–2.84 Å; Sn has 4 O at 2.17–2.52 Å; B has 3 or 4 O at 1.35–1.57 Å.
Volume 9.82 Å³/atom. Energy +32.5 meV/atom.

S36, with 36 atoms in the cell that was calculated:
P1; a 6.511, b 6.588, c 9.305, α 86.4, β 88.0, γ 60.9
Sr 0.402 0.561 0.180
Sr 0.357 0.065 0.480
Sn 0.923 0.571 0.849
B 0.990 0.075 0.201
B 0.233 0.988 0.859
B 0.764 0.220 0.880
B 0.728 0.898 0.178
B 0.761 0.179 0.512
B 0.020 0.744 0.533
B 0.475 0.567 0.550
B 0.441 0.149 0.835
B 0.936 0.465 0.210
B 0.873 0.488 0.478
B 0.308 0.142 0.114
B 0.412 0.552 0.828
O 0.623 0.636 0.460
O 0.527 0.561 0.697
O 0.016 0.468 0.350
O 0.360 0.034 0.743
O 0.300 0.401 0.822
O 0.132 0.388 0.107
O 0.239 0.772 0.883
O 0.226 0.001 0.201
O 0.525 0.108 0.183
O 0.989 0.184 0.872
O 0.989 0.561 0.586
O 0.925 0.246 0.526
O 0.833 0.301 0.210
O 0.734 0.692 0.162
O 0.373 0.048 0.971
O 0.229 0.740 0.510
O 0.526 0.334 0.502
O 0.691 0.076 0.831
O 0.940 0.896 0.191
O 0.814 0.951 0.503
O 0.604 0.428 0.937
Sr has 7 or 8 O at 2.44–2.88 Å; Sn has 3 O at 2.16–2.46 Å; B has 3 or 4 O at 1.34–1.59 Å.
Volume 9.67 Å³/atom. Energy +32.6 meV/atom.

S37, with 36 atoms in the cell that was calculated:
P1; a 6.522, b 6.586, c 9.429, α 90.5, β 95.1, γ 119.2
Sr 0.408 0.580 0.192
Sr 0.984 0.560 0.534
Sn 0.475 0.076 0.824
B 0.967 0.919 0.828
B 0.991 0.657 0.137
B 0.916 0.991 0.173
B 0.156 0.361 0.843
B 0.866 0.042 0.506
B 0.316 0.205 0.490
B 0.459 0.977 0.473
B 0.753 0.266 0.202
B 0.554 0.618 0.810
B 0.526 0.649 0.540
B 0.898 0.535 0.860
B 0.313 0.065 0.210
O 0.396 0.740 0.447
O 0.317 0.047 0.370
O 0.439 0.632 0.676
O 0.955 0.474 0.247
O 0.539 0.256 0.180
O 0.652 0.459 0.799
O 0.237 0.840 0.146
O 0.046 0.765 0.804
O 0.961 0.371 0.791
O 0.839 0.759 0.169
O 0.503 0.435 0.478
O 0.789 0.818 0.541
O 0.749 0.853 0.861
O 0.365 0.537 0.909
O 0.921 0.517 0.008
O 0.366 0.051 0.594
O 0.713 0.128 0.480
O 0.746 0.053 0.185
O 0.148 0.147 0.826
O 0.096 0.203 0.497
O 0.146 0.151 0.171
Sr has 8 or 10 O at 2.48–2.97 Å (uncounted ones from 2.98); Sn has 4 O at 2.20–2.53 Å; B has 3 or 4 O at 1.34–1.55 Å.
Volume 9.77 Å³/atom. Energy +32.7 meV/atom.

S38, with 36 atoms in the cell that was calculated:
P1; a 6.576, b 6.581, c 9.402, α 84.3, β 88.8, γ 60.1
Sr 0.046 0.419 0.790
Sr 0.532 0.478 0.160
Sn 0.596 0.952 0.495
B 0.944 0.966 0.146
B 0.696 0.051 0.834
B 0.145 0.892 0.821
B 0.202 0.148 0.122
B 0.190 0.804 0.443
B 0.938 0.232 0.480
B 0.509 0.441 0.523
B 0.551 0.821 0.848
B 0.047 0.545 0.174
B 0.130 0.474 0.449
B 0.645 0.879 0.112
B 0.486 0.500 0.787
O 0.345 0.349 0.542
O 0.563 0.514 0.646
O 0.180 0.418 0.305
O 0.671 0.896 0.728
O 0.611 0.580 0.878
O 0.797 0.642 0.176
O 0.505 0.278 0.839
O 0.710 0.042 0.160
O 0.405 0.941 0.143
O 0.224 0.668 0.796
O 0.955 0.420 0.512
O 0.028 0.734 0.462
O 0.102 0.740 0.129
O 0.171 0.364 0.069
O 0.670 0.887 0.953
O 0.727 0.241 0.467
O 0.413 0.643 0.410
O 0.297 0.978 0.835
O 0.995 0.144 0.150
O 0.143 0.027 0.462
O 0.913 0.055 0.831
Sr has 8 O at 2.45–2.92 Å (uncounted ones from 2.94); Sn has 4 O at 2.21–2.49 Å; B has 3 or 4 O at 1.34–1.56 Å.
Volume 9.75 Å³/atom. Energy +33.2 meV/atom.

S39, with 36 atoms in the cell that was calculated:
P1; a 6.516, b 6.595, c 9.513, α 90.0, β 92.7, γ 119.4
Sr 0.615 0.548 0.823
Sr 0.059 0.527 0.179
Sn 0.616 0.991 0.484
B 0.024 0.077 0.805
B 0.693 0.867 0.140
B 0.144 0.038 0.147
B 0.295 0.903 0.824
B 0.249 0.283 0.512
B 0.060 0.844 0.475
B 0.634 0.521 0.451
B 0.552 0.100 0.152
B 0.071 0.467 0.796
B 0.975 0.462 0.524
B 0.721 0.139 0.900
B 0.477 0.443 0.186
O 0.942 0.471 0.670
O 0.493 0.510 0.330
O 0.747 0.378 0.444
O 0.645 0.992 0.261
O 0.624 0.340 0.153
O 0.903 0.385 0.910
O 0.514 0.639 0.098
O 0.791 0.994 0.824
O 0.497 0.112 0.840
O 0.220 0.267 0.150
O 0.138 0.687 0.461
O 0.045 0.288 0.488
O 0.172 0.304 0.788
O 0.285 0.694 0.830
O 0.679 0.047 0.044
O 0.827 0.772 0.484
O 0.465 0.458 0.566
O 0.298 0.952 0.139
O 0.083 0.903 0.802
O 0.238 0.071 0.480
O 0.915 0.868 0.150
Sr has 7 or 9 O at 2.43–2.87 Å; Sn has 4 O at 2.14–2.50 Å; B has 3 or 4 O at 1.34–1.54 Å.
Volume 9.88 Å³/atom. Energy +33.2 meV/atom.

S40, with 36 atoms in the cell that was calculated:
P1; a 6.490, b 6.563, c 9.553, α 85.4, β 89.9, γ 60.9
Sr 0.360 0.610 0.178
Sr 0.310 0.043 0.507
Sn 0.942 0.477 0.844
B 0.956 0.110 0.207
B 0.344 0.954 0.887
B 0.986 0.003 0.781
B 0.695 0.935 0.168
B 0.709 0.165 0.512
B 0.967 0.724 0.525
B 0.417 0.566 0.538
B 0.551 0.176 0.827
B 0.890 0.501 0.204
B 0.818 0.479 0.464
B 0.258 0.179 0.126
B 0.331 0.622 0.798
O 0.564 0.620 0.441
O 0.449 0.628 0.674
O 0.953 0.490 0.348
O 0.549 0.971 0.840
O 0.352 0.388 0.837
O 0.097 0.432 0.121
O 0.396 0.712 0.913
O 0.188 0.048 0.239
O 0.493 0.144 0.161
O 0.152 0.077 0.765
O 0.937 0.537 0.581
O 0.877 0.229 0.500
O 0.792 0.338 0.184
O 0.694 0.733 0.153
O 0.225 0.097 0.998
O 0.169 0.721 0.486
O 0.477 0.319 0.529
O 0.761 0.175 0.802
O 0.910 0.928 0.192
O 0.755 0.937 0.507
O 0.059 0.772 0.778
Sr has 8 O at 2.46–2.87 Å; Sn has 7 O at 2.43–2.81 Å; B has 3 or 4 O at 1.34–1.55 Å.
Volume 9.83 Å³/atom. Energy +33.2 meV/atom.

S41, with 36 atoms in the cell that was calculated:
P1; a 6.527, b 6.543, c 9.448, α 91.1, β 92.1, γ 119.5
Sr 0.636 0.618 0.824
Sr 0.107 0.505 0.152
Sn 0.670 0.972 0.474
B 0.037 0.123 0.796
B 0.649 0.958 0.115
B 0.007 0.998 0.212
B 0.303 0.951 0.831
B 0.284 0.120 0.507
B 0.041 0.660 0.523
B 0.592 0.523 0.468
B 0.441 0.178 0.171
B 0.112 0.517 0.797
B 0.192 0.446 0.531
B 0.738 0.190 0.871
B 0.672 0.616 0.199
O 0.446 0.579 0.562
O 0.571 0.618 0.332
O 0.073 0.511 0.642
O 0.440 0.969 0.158
O 0.639 0.386 0.157
O 0.901 0.446 0.870
O 0.578 0.709 0.091
O 0.806 0.061 0.763
O 0.505 0.160 0.836
O 0.840 0.065 0.235
O 0.088 0.521 0.418
O 0.121 0.193 0.524
O 0.201 0.351 0.825
O 0.305 0.746 0.847
O 0.770 0.104 0.003
O 0.827 0.662 0.532
O 0.505 0.271 0.464
O 0.231 0.178 0.192
O 0.086 0.942 0.812
O 0.244 0.900 0.532
O 0.939 0.768 0.205
Sr has 8 or 9 O at 2.50–2.87 Å; Sn has 8 O at 2.43–2.79 Å; B has 3 or 4 O at 1.34–1.58 Å.
Volume 9.74 Å³/atom. Energy +33.3 meV/atom.

S42, with 36 atoms in the cell that was calculated:
P1; a 6.495, b 6.544, c 9.679, α 85.4, β 84.2, γ 60.9
Sr 0.087 0.571 0.815
Sr 0.621 0.525 0.193
Sn 0.504 0.011 0.480
B 0.959 0.096 0.809
B 0.713 0.949 0.147
B 0.055 0.018 0.153
B 0.402 0.921 0.816
B 0.012 0.125 0.474
B 0.183 0.673 0.460
B 0.960 0.532 0.462
B 0.340 0.180 0.156
B 0.621 0.485 0.790
B 0.604 0.453 0.524
B 0.566 0.157 0.899
B 0.105 0.630 0.197
O 0.717 0.597 0.456
O 0.034 0.665 0.348
O 0.515 0.506 0.663
O 0.510 0.995 0.257
O 0.300 0.406 0.171
O 0.511 0.398 0.902
O 0.886 0.708 0.127
O 0.810 0.007 0.848
O 0.396 0.132 0.822
O 0.816 0.097 0.166
O 0.421 0.492 0.434
O 0.782 0.201 0.506
O 0.885 0.325 0.783
O 0.601 0.712 0.827
O 0.536 0.059 0.041
O 0.038 0.620 0.568
O 0.104 0.277 0.448
O 0.119 0.187 0.141
O 0.192 0.922 0.799
O 0.183 0.896 0.464
O 0.207 0.788 0.154
Sr has 8 O at 2.42–2.92 Å; Sn has 4 O at 2.17–2.56 Å; B has 3 or 4 O at 1.34–1.54 Å.
Volume 9.93 Å³/atom. Energy +33.5 meV/atom.

S43, with 36 atoms in the cell that was calculated:
P1; a 6.519, b 6.560, c 9.364, α 92.0, β 92.2, γ 119.2
Sr 0.565 0.079 0.129
Sr 0.668 0.519 0.497
Sn 0.125 0.574 0.840
B 0.976 0.981 0.184
B 0.695 0.720 0.873
B 0.097 0.061 0.854
B 0.226 0.439 0.190
B 0.269 0.015 0.461
B 0.011 0.194 0.496
B 0.588 0.960 0.534
B 0.555 0.361 0.870
B 0.065 0.654 0.188
B 0.195 0.623 0.462
B 0.650 0.582 0.146
B 0.725 0.097 0.801
O 0.424 0.709 0.526
O 0.614 0.085 0.667
O 0.818 0.509 0.194
O 0.593 0.525 0.761
O 0.740 0.298 0.890
O 0.185 0.582 0.075
O 0.619 0.888 0.882
O 0.740 0.827 0.183
O 0.437 0.432 0.210
O 0.956 0.832 0.885
O 0.013 0.402 0.510
O 0.109 0.792 0.486
O 0.137 0.903 0.187
O 0.195 0.597 0.300
O 0.601 0.549 0.988
O 0.813 0.985 0.492
O 0.494 0.073 0.428
O 0.332 0.152 0.885
O 0.022 0.206 0.180
O 0.224 0.199 0.476
O 0.993 0.179 0.796
Sr has 8 or 9 O at 2.47–2.93 Å (uncounted ones from 2.99); Sn has 4 O at 2.21–2.46 Å; B has 3 or 4 O at 1.35–1.56 Å.
Volume 9.69 Å³/atom. Energy +33.5 meV/atom.

S44, with 36 atoms in the cell that was calculated:
P1; a 6.513, b 6.559, c 9.567, α 86.7, β 85.8, γ 60.6
Sr 0.367 0.593 0.207
Sr 0.844 0.547 0.846
Sn 0.381 0.010 0.546
B 0.971 0.109 0.182
B 0.336 0.960 0.877
B 0.938 0.024 0.833
B 0.707 0.934 0.177
B 0.741 0.154 0.505
B 0.985 0.706 0.517
B 0.429 0.558 0.535
B 0.484 0.187 0.846
B 0.913 0.497 0.191
B 0.845 0.465 0.453
B 0.302 0.176 0.113
B 0.297 0.635 0.799
O 0.587 0.609 0.441
O 0.426 0.647 0.670
O 0.970 0.495 0.332
O 0.487 0.997 0.761
O 0.301 0.416 0.823
O 0.126 0.420 0.100
O 0.387 0.723 0.908
O 0.206 0.031 0.176
O 0.504 0.143 0.191
O 0.086 0.113 0.854
O 0.938 0.533 0.572
O 0.907 0.217 0.479
O 0.810 0.339 0.172
O 0.718 0.728 0.145
O 0.412 0.075 0.974
O 0.196 0.690 0.476
O 0.509 0.306 0.534
O 0.706 0.181 0.854
O 0.920 0.928 0.192
O 0.782 0.926 0.505
O 0.030 0.801 0.793
Sr has 8 or 9 O at 2.49–2.98 Å (uncounted ones from 3.06); Sn has 5 O at 2.20–2.52 Å; B has 3 or 4 O at 1.33–1.56 Å.
Volume 9.86 Å³/atom. Energy +33.8 meV/atom.

S45, with 36 atoms in the cell that was calculated:
P1; a 6.525, b 6.578, c 9.621, α 88.1, β 86.7, γ 60.4
Sr 0.487 0.477 0.207
Sr 0.929 0.519 0.837
Sn 0.421 0.982 0.486
B 0.248 0.868 0.825
B 0.203 0.129 0.164
B 0.918 0.966 0.167
B 0.805 0.042 0.825
B 0.990 0.820 0.550
B 0.813 0.254 0.509
B 0.026 0.481 0.463
B 0.577 0.898 0.151
B 0.467 0.427 0.804
B 0.378 0.491 0.539
B 0.415 0.106 0.907
B 0.966 0.576 0.207
O 0.283 0.393 0.442
O 0.886 0.601 0.349
O 0.373 0.413 0.677
O 0.381 0.946 0.263
O 0.752 0.660 0.123
O 0.734 0.271 0.806
O 0.166 0.355 0.173
O 0.243 0.078 0.826
O 0.656 0.957 0.854
O 0.070 0.736 0.172
O 0.608 0.448 0.481
O 0.221 0.756 0.524
O 0.447 0.658 0.832
O 0.359 0.346 0.915
O 0.393 0.005 0.046
O 0.018 0.262 0.504
O 0.929 0.651 0.581
O 0.678 0.048 0.174
O 0.037 0.866 0.816
O 0.813 0.047 0.537
O 0.981 0.134 0.157
Sr has 8 or 9 O at 2.43–2.97 Å; Sn has 4 O at 2.21–2.42 Å; B has 3 or 4 O at 1.34–1.55 Å.
Volume 9.96 Å³/atom. Energy +33.8 meV/atom.

S46, with 36 atoms in the cell that was calculated:
P1; a 6.524, b 6.586, c 9.393, α 87.4, β 86.7, γ 60.8
Sr 0.995 0.421 0.225
Sr 0.613 0.515 0.869
Sn 0.530 0.962 0.518
B 0.506 0.037 0.903
B 0.660 0.070 0.170
B 0.446 0.907 0.171
B 0.113 0.111 0.905
B 0.054 0.803 0.511
B 0.866 0.242 0.540
B 0.120 0.423 0.558
B 0.117 0.820 0.185
B 0.180 0.420 0.835
B 0.470 0.496 0.502
B 0.942 0.849 0.871
B 0.518 0.504 0.224
O 0.366 0.342 0.510
O 0.977 0.650 0.483
O 0.666 0.416 0.603
O 0.521 0.009 0.287
O 0.267 0.588 0.209
O 0.149 0.648 0.875
O 0.663 0.280 0.159
O 0.069 0.432 0.706
O 0.933 0.063 0.885
O 0.582 0.665 0.141
O 0.586 0.496 0.368
O 0.279 0.735 0.538
O 0.735 0.853 0.854
O 0.432 0.261 0.840
O 0.894 0.868 0.163
O 0.062 0.254 0.495
O 0.051 0.334 0.944
O 0.194 0.981 0.185
O 0.340 0.952 0.877
O 0.871 0.032 0.515
O 0.504 0.048 0.063
Sr has 8 or 9 O at 2.50–2.87 Å; Sn has 3 O at 2.18–2.48 Å; B has 3 or 4 O at 1.35–1.55 Å.
Volume 9.77 Å³/atom. Energy +33.8 meV/atom.

S47, with 36 atoms in the cell that was calculated:
P1; a 6.510, b 6.565, c 9.529, α 90.5, β 93.0, γ 118.9
Sr 0.466 0.635 0.158
Sr 0.409 0.998 0.814
Sn 0.928 0.464 0.504
B 0.898 0.910 0.855
B 0.983 0.744 0.157
B 0.068 0.141 0.184
B 0.063 0.358 0.850
B 0.875 0.995 0.541
B 0.312 0.174 0.513
B 0.493 0.939 0.442
B 0.807 0.318 0.089
B 0.491 0.591 0.807
B 0.531 0.615 0.543
B 0.835 0.508 0.834
B 0.412 0.058 0.190
O 0.445 0.699 0.426
O 0.542 0.053 0.312
O 0.421 0.622 0.667
O 0.801 0.524 0.144
O 0.571 0.123 0.076
O 0.593 0.436 0.815
O 0.214 0.815 0.151
O 0.986 0.758 0.861
O 0.884 0.365 0.942
O 0.907 0.907 0.179
O 0.511 0.383 0.510
O 0.801 0.767 0.561
O 0.667 0.831 0.869
O 0.294 0.532 0.895
O 0.946 0.428 0.729
O 0.310 0.966 0.516
O 0.715 0.074 0.536
O 0.000 0.303 0.169
O 0.058 0.136 0.835
O 0.100 0.171 0.523
O 0.303 0.211 0.202
Sr has 8 O at 2.44–2.91 Å; Sn has 4 O at 2.16–2.56 Å; B has 3 or 4 O at 1.34–1.55 Å.
Volume 9.88 Å³/atom. Energy +33.9 meV/atom.

S48, with 36 atoms in the cell that was calculated:
P1; a 6.514, b 6.570, c 9.347, α 88.3, β 87.4, γ 61.1
Sr 0.388 0.550 0.195
Sr 0.876 0.599 0.857
Sn 0.357 0.059 0.503
B 0.980 0.080 0.199
B 0.221 0.975 0.859
B 0.761 0.204 0.883
B 0.716 0.903 0.173
B 0.768 0.200 0.508
B 0.027 0.766 0.542
B 0.485 0.576 0.560
B 0.435 0.141 0.832
B 0.928 0.472 0.207
B 0.879 0.514 0.477
B 0.299 0.139 0.107
B 0.411 0.534 0.830
O 0.625 0.662 0.477
O 0.544 0.547 0.706
O 0.999 0.505 0.342
O 0.360 0.014 0.737
O 0.306 0.384 0.815
O 0.125 0.385 0.103
O 0.229 0.759 0.880
O 0.217 0.999 0.189
O 0.516 0.111 0.166
O 0.984 0.166 0.872
O 0.995 0.583 0.584
O 0.931 0.270 0.520
O 0.827 0.308 0.215
O 0.728 0.694 0.150
O 0.363 0.038 0.962
O 0.239 0.761 0.530
O 0.535 0.355 0.494
O 0.690 0.053 0.835
O 0.925 0.903 0.194
O 0.826 0.970 0.509
O 0.599 0.418 0.940
Sr has 8 O at 2.47–2.96 Å (uncounted ones from 2.97); Sn has 4 O at 2.19–2.43 Å; B has 3 or 4 O at 1.35–1.56 Å.
Volume 9.71 Å³/atom. Energy +34.0 meV/atom.

S49, with 36 atoms in the cell that was calculated:
P1; a 6.549, b 6.574, c 9.383, α 88.4, β 86.7, γ 60.5
Sr 0.414 0.410 0.808
Sr 0.451 0.002 0.157
Sn 0.920 0.494 0.501
B 0.944 0.105 0.160
B 0.994 0.319 0.847
B 0.926 0.979 0.837
B 0.124 0.669 0.141
B 0.884 0.972 0.500
B 0.333 0.814 0.514
B 0.470 0.036 0.535
B 0.768 0.688 0.847
B 0.532 0.417 0.186
B 0.531 0.367 0.461
B 0.862 0.500 0.122
B 0.326 0.919 0.797
O 0.412 0.272 0.557
O 0.345 0.953 0.640
O 0.435 0.409 0.325
O 0.936 0.509 0.736
O 0.534 0.731 0.852
O 0.624 0.573 0.166
O 0.235 0.147 0.865
O 0.020 0.264 0.166
O 0.918 0.673 0.172
O 0.844 0.215 0.833
O 0.523 0.573 0.530
O 0.793 0.196 0.456
O 0.716 0.172 0.143
O 0.329 0.477 0.091
O 0.900 0.504 0.960
O 0.390 0.959 0.415
O 0.732 0.886 0.539
O 0.762 0.909 0.858
O 0.126 0.877 0.157
O 0.114 0.815 0.508
O 0.157 0.830 0.819
Sr has 6 or 7 O at 2.43–2.88 Å (uncounted ones from 2.97); Sn has 4 O at 2.22–2.53 Å; B has 3 or 4 O at 1.34–1.55 Å.
Volume 9.75 Å³/atom. Energy +34.1 meV/atom.

S50, with 36 atoms in the cell that was calculated:
P1; a 6.572, b 6.592, c 9.428, α 92.5, β 91.1, γ 119.6
Sr 0.572 0.639 0.182
Sr 0.581 0.083 0.853
Sn 0.024 0.625 0.518
B 0.106 0.038 0.194
B 0.939 0.742 0.859
B 0.180 0.198 0.850
B 0.929 0.299 0.170
B 0.009 0.104 0.515
B 0.604 0.764 0.549
B 0.458 0.401 0.525
B 0.100 0.529 0.845
B 0.496 0.089 0.204
B 0.639 0.123 0.468
B 0.150 0.712 0.108
B 0.507 0.585 0.808
O 0.641 0.343 0.505
O 0.536 0.580 0.655
O 0.527 0.008 0.335
O 0.949 0.576 0.746
O 0.343 0.666 0.834
O 0.394 0.890 0.096
O 0.727 0.742 0.884
O 0.021 0.801 0.189
O 0.136 0.503 0.166
O 0.133 0.975 0.850
O 0.555 0.950 0.579
O 0.241 0.193 0.541
O 0.336 0.194 0.205
O 0.716 0.286 0.152
O 0.018 0.623 0.968
O 0.480 0.584 0.433
O 0.907 0.227 0.470
O 0.416 0.351 0.857
O 0.929 0.091 0.181
O 0.865 0.870 0.536
O 0.021 0.277 0.847
Sr has 7 or 8 O at 2.39–2.92 Å (uncounted ones from 2.98); Sn has 4 O at 2.21–2.36 Å; B has 3 or 4 O at 1.34–1.55 Å.
Volume 9.84 Å³/atom. Energy +34.2 meV/atom.

S51, with 36 atoms in the cell that was calculated:
P1; a 6.525, b 6.539, c 9.371, α 88.6, β 88.3, γ 61.2
Sr 0.482 0.361 0.852
Sr 0.364 0.023 0.177
Sn 0.931 0.494 0.496
B 0.853 0.120 0.147
B 0.089 0.248 0.851
B 0.998 0.937 0.827
B 0.016 0.672 0.152
B 0.899 0.979 0.495
B 0.350 0.820 0.518
B 0.497 0.037 0.548
B 0.822 0.678 0.892
B 0.449 0.434 0.197
B 0.536 0.368 0.465
B 0.786 0.526 0.163
B 0.402 0.861 0.805
O 0.454 0.266 0.581
O 0.397 0.926 0.654
O 0.404 0.393 0.341
O 0.894 0.606 0.272
O 0.616 0.673 0.853
O 0.548 0.592 0.176
O 0.315 0.083 0.886
O 0.937 0.277 0.138
O 0.830 0.678 0.052
O 0.930 0.176 0.819
O 0.541 0.581 0.509
O 0.801 0.201 0.441
O 0.622 0.197 0.128
O 0.243 0.494 0.112
O 0.038 0.473 0.844
O 0.381 0.990 0.431
O 0.754 0.885 0.532
O 0.817 0.894 0.844
O 0.017 0.892 0.163
O 0.128 0.829 0.518
O 0.227 0.780 0.824
Sr has 7 or 9 O at 2.38–2.84 Å; Sn has 4 O at 2.18–2.51 Å; B has 3 or 4 O at 1.34–1.57 Å.
Volume 9.72 Å³/atom. Energy +34.4 meV/atom.

S52, with 36 atoms in the cell that was calculated:
P1; a 6.569, b 6.586, c 9.812, α 85.3, β 83.5, γ 60.4
Sr 0.868 0.567 0.838
Sr 0.377 0.608 0.142
Sn 0.452 0.933 0.453
B 0.954 0.121 0.150
B 0.281 0.052 0.828
B 0.966 0.964 0.834
B 0.674 0.951 0.138
B 0.893 0.103 0.492
B 0.159 0.678 0.452
B 0.621 0.453 0.596
B 0.524 0.213 0.895
B 0.876 0.521 0.200
B 0.953 0.450 0.453
B 0.297 0.182 0.147
B 0.374 0.637 0.808
O 0.792 0.519 0.584
O 0.410 0.584 0.667
O 0.815 0.591 0.342
O 0.321 0.233 0.836
O 0.521 0.436 0.893
O 0.130 0.420 0.159
O 0.438 0.821 0.834
O 0.191 0.042 0.120
O 0.506 0.138 0.042
O 0.043 0.126 0.815
O 0.158 0.471 0.461
O 0.037 0.191 0.439
O 0.801 0.346 0.176
O 0.730 0.718 0.107
O 0.478 0.059 0.250
O 0.335 0.705 0.384
O 0.667 0.250 0.541
O 0.740 0.021 0.835
O 0.890 0.953 0.146
O 0.959 0.872 0.509
O 0.124 0.733 0.852
Sr has 7 or 8 O at 2.44–2.86 Å; Sn has 3 O at 2.11–2.41 Å; B has 3 or 4 O at 1.34–1.54 Å.
Volume 10.18 Å³/atom. Energy +34.6 meV/atom.

S53, with 36 atoms in the cell that was calculated:
P1; a 6.514, b 6.535, c 9.697, α 88.9, β 88.8, γ 60.8
Sr 0.426 0.670 0.799
Sr 0.403 0.087 0.201
Sn 0.945 0.543 0.470
B 0.882 0.076 0.810
B 0.099 0.746 0.134
B 0.828 0.184 0.137
B 0.061 0.336 0.758
B 0.923 0.064 0.473
B 0.371 0.767 0.454
B 0.514 0.406 0.457
B 0.893 0.514 0.100
B 0.481 0.143 0.784
B 0.570 0.012 0.530
B 0.773 0.803 0.908
B 0.513 0.575 0.196
O 0.449 0.229 0.451
O 0.420 0.587 0.339
O 0.493 0.005 0.667
O 0.887 0.496 0.680
O 0.693 0.639 0.191
O 0.542 0.975 0.905
O 0.305 0.753 0.119
O 0.948 0.852 0.861
O 0.824 0.587 0.957
O 0.884 0.951 0.148
O 0.562 0.824 0.450
O 0.834 0.931 0.528
O 0.656 0.228 0.782
O 0.255 0.349 0.797
O 0.096 0.541 0.134
O 0.396 0.596 0.558
O 0.773 0.300 0.451
O 0.593 0.336 0.149
O 0.064 0.123 0.797
O 0.153 0.983 0.436
O 0.986 0.257 0.114
Sr has 9 or 10 O at 2.43–3.03 Å; Sn has 4 O at 2.10–2.36 Å; B has 3 or 4 O at 1.34–1.54 Å.
Volume 10.00 Å³/atom. Energy +34.7 meV/atom.

S54, with 36 atoms in the cell that was calculated:
P1; a 6.509, b 6.539, c 9.409, α 91.0, β 92.4, γ 119.3
Sr 0.685 0.001 0.485
Sr 0.111 0.499 0.155
Sn 0.622 0.609 0.838
B 0.041 0.127 0.794
B 0.650 0.952 0.113
B 0.004 0.986 0.213
B 0.306 0.955 0.831
B 0.291 0.125 0.510
B 0.042 0.666 0.520
B 0.594 0.530 0.467
B 0.438 0.167 0.169
B 0.113 0.523 0.799
B 0.199 0.451 0.534
B 0.742 0.192 0.872
B 0.668 0.604 0.200
O 0.449 0.585 0.562
O 0.559 0.604 0.328
O 0.074 0.515 0.644
O 0.439 0.960 0.157
O 0.635 0.375 0.155
O 0.905 0.448 0.876
O 0.576 0.700 0.087
O 0.813 0.074 0.758
O 0.508 0.164 0.837
O 0.838 0.055 0.235
O 0.085 0.518 0.419
O 0.127 0.198 0.527
O 0.205 0.356 0.829
O 0.307 0.750 0.850
O 0.771 0.096 0.000
O 0.834 0.675 0.523
O 0.515 0.276 0.472
O 0.228 0.166 0.193
O 0.091 0.948 0.810
O 0.251 0.903 0.531
O 0.935 0.757 0.206
Sr has 8 or 9 O at 2.50–2.84 Å; Sn has 8 O at 2.38–2.80 Å; B has 3 or 4 O at 1.34–1.61 Å.
Volume 9.69 Å³/atom. Energy +34.8 meV/atom.

S55, with 36 atoms in the cell that was calculated:
P1; a 6.547, b 6.576, c 9.405, α 86.9, β 87.5, γ 60.8
Sr 0.596 0.047 0.160
Sr 0.592 0.539 0.836
Sn 0.022 0.515 0.489
B 0.111 0.955 0.155
B 0.936 0.855 0.845
B 0.108 0.121 0.822
B 0.943 0.405 0.146
B 0.055 0.010 0.497
B 0.601 0.167 0.519
B 0.454 0.947 0.542
B 0.182 0.425 0.887
B 0.512 0.623 0.200
B 0.426 0.618 0.466
B 0.172 0.551 0.153
B 0.507 0.046 0.806
O 0.502 0.714 0.577
O 0.540 0.047 0.651
O 0.570 0.588 0.344
O 0.144 0.655 0.841
O 0.431 0.265 0.870
O 0.413 0.480 0.152
O 0.727 0.859 0.867
O 0.025 0.803 0.138
O 0.069 0.450 0.264
O 0.335 0.963 0.838
O 0.412 0.407 0.513
O 0.158 0.791 0.444
O 0.340 0.877 0.168
O 0.716 0.586 0.112
O 0.121 0.426 0.041
O 0.576 0.010 0.425
O 0.197 0.101 0.529
O 0.035 0.355 0.815
O 0.945 0.185 0.151
O 0.824 0.153 0.522
O 0.929 0.068 0.826
Sr has 6 or 8 O at 2.42–2.83 Å; Sn has 4 O at 2.17–2.40 Å; B has 3 or 4 O at 1.34–1.58 Å.
Volume 9.80 Å³/atom. Energy +34.8 meV/atom.

S56, with 36 atoms in the cell that was calculated:
P1; a 6.544, b 6.581, c 9.610, α 85.0, β 88.1, γ 60.4
Sr 0.569 0.486 0.491
Sr 0.529 0.935 0.833
Sn 0.123 0.439 0.191
B 0.857 0.266 0.804
B 0.715 0.177 0.191
B 0.150 0.907 0.174
B 0.043 0.822 0.822
B 0.169 0.997 0.545
B 0.912 0.820 0.497
B 0.486 0.026 0.447
B 0.556 0.581 0.118
B 0.153 0.422 0.786
B 0.127 0.379 0.526
B 0.458 0.504 0.872
B 0.491 0.952 0.195
O 0.303 0.281 0.413
O 0.525 0.876 0.339
O 0.249 0.376 0.646
O 0.706 0.380 0.225
O 0.611 0.770 0.104
O 0.968 0.670 0.796
O 0.516 0.165 0.165
O 0.643 0.453 0.757
O 0.272 0.757 0.843
O 0.227 0.064 0.162
O 0.931 0.609 0.480
O 0.010 0.228 0.541
O 0.060 0.264 0.829
O 0.348 0.361 0.880
O 0.592 0.474 0.992
O 0.703 0.024 0.489
O 0.403 0.925 0.567
O 0.308 0.674 0.173
O 0.861 0.051 0.822
O 0.119 0.824 0.520
O 0.920 0.966 0.190
Sr has 7 or 10 O at 2.48–2.87 Å; Sn has 4 O at 2.25–2.38 Å; B has 3 or 4 O at 1.35–1.54 Å.
Volume 9.95 Å³/atom. Energy +34.8 meV/atom.

S57, with 36 atoms in the cell that was calculated:
P1; a 6.550, b 6.591, c 9.334, α 89.4, β 89.1, γ 60.4
Sr 0.441 0.018 0.855
Sr 0.035 0.060 0.507
Sn 0.375 0.525 0.170
B 0.864 0.505 0.824
B 0.019 0.211 0.132
B 0.775 0.670 0.135
B 0.149 0.669 0.822
B 0.931 0.660 0.487
B 0.361 0.403 0.571
B 0.513 0.992 0.471
B 0.863 0.000 0.145
B 0.522 0.442 0.829
B 0.619 0.570 0.507
B 0.936 0.106 0.864
B 0.447 0.059 0.188
O 0.462 0.798 0.514
O 0.407 0.084 0.338
O 0.333 0.490 0.723
O 0.977 0.079 0.246
O 0.612 0.140 0.135
O 0.689 0.201 0.834
O 0.232 0.214 0.114
O 0.016 0.273 0.824
O 0.099 0.899 0.784
O 0.539 0.824 0.128
O 0.578 0.389 0.516
O 0.858 0.496 0.490
O 0.628 0.588 0.809
O 0.331 0.553 0.942
O 0.982 0.058 0.019
O 0.387 0.172 0.581
O 0.772 0.891 0.477
O 0.931 0.750 0.154
O 0.929 0.670 0.835
O 0.161 0.593 0.496
O 0.821 0.446 0.119
Sr has 8 O at 2.46–2.87 Å (uncounted ones from 2.95); Sn has 3 O at 2.14–2.54 Å; B has 3 or 4 O at 1.34–1.57 Å.
Volume 9.73 Å³/atom. Energy +34.8 meV/atom.

